# A pull to the peak of the stress for F3-1: K2AgPb3AuO6

Its self-consistent runs, the preliminary ones and those for corrections included. Energies and band edges depend on the cutoff and k-points, and different programs and functionals share no zero. A gap that is reported also takes in k-points off these meshes
| Program | Functional | Cutoff (eV) | Cell | Å³/atom | k-points | Energy (eV) | Band edges on its mesh (eV) | Pressure (GPa) | Largest force (eV/Å) |
| --- | --- | --- | --- | --- | --- | --- | --- | --- | --- |
| Our DFT code | r2scan+rvv10 | 500 | K2Ag1Pb3Au1O6 | 18.119 | 26 | −63006.81247 | 8.1771 10.1102 | −0.002 | 0.0065 |
| Our DFT code | r2scan+rvv10 | 500 | K2Ag1Pb3Au1O6 | 18.119 | 106 | −63006.81270 | 8.1740 9.9887 | −0.003 | 0.0065 |
| Our DFT code | r2scan+rvv10 | 500 | K2Ag1Pb3Au1O6 | 18.198 | 36 | −63006.80573 | 8.1356 9.8403 | −0.284 | 0.0018 |
| Our DFT code | r2scan+rvv10 | 500 | K2Ag1Pb3Au1O6 | 18.381 | 36 | −63006.80032 | 7.9845 9.7089 | −0.761 | 0.0021 |
| Our DFT code | r2scan+rvv10 | 500 | K2Ag1Pb3Au1O6 | 18.381 | 36 | −63006.79954 | 8.0005 9.7195 | −0.789 | 0.0009 |
| Our DFT code | r2scan+rvv10 | 500 | K2Ag1Pb3Au1O6 | 18.197 | 36 | −63006.80211 | 8.1279 9.8370 | −0.270 | 0.0030 |
| Our DFT code | r2scan+rvv10 | 500 | K2Ag1Pb3Au1O6 | 18.197 | 36 | −63006.80351 | 8.1389 9.8382 | −0.220 | 0.0019 |
| Our DFT code | r2scan+rvv10 | 500 | K2Ag1Pb3Au1O6 | 18.197 | 36 | −63006.80162 | 8.1409 9.8438 | −0.191 | 0.0005 |
| Our DFT code | r2scan+rvv10 | 500 | K2Ag1Pb3Au1O6 | 18.208 | 36 | −63006.80576 | 8.1273 9.8332 | −0.310 | 0.0013 |
| Our DFT code | r2scan+rvv10 | 500 | K2Ag1Pb3Au1O6 | 18.465 | 36 | −63006.70941 | 7.9519 9.5898 | −1.077 | 0.0016 |
| Our DFT code | r2scan+rvv10 | 500 | K2Ag1Pb3Au1O6 | 18.485 | 36 | −63006.70992 | 7.9307 9.5740 | −1.122 | 0.0005 |
| Our DFT code | r2scan+rvv10 | 500 | K2Ag1Pb3Au1O6 | 18.832 | 36 | −63006.44414 | 7.6918 9.2083 | −1.722 | 0.0086 |
| Our DFT code | r2scan+rvv10 | 500 | K2Ag1Pb3Au1O6 | 18.911 | 36 | −63006.45263 | 7.6109 9.1476 | −1.741 | 0.0076 |
| Our DFT code | r2scan+rvv10 | 500 | K2Ag1Pb3Au1O6 | 18.943 | 36 | −63006.45291 | 7.5877 9.1284 | −1.793 | 0.0027 |
| Our DFT code | r2scan+rvv10 | 500 | K2Ag1Pb3Au1O6 | 19.375 | 36 | −63006.11590 | 7.2705 8.7057 | −2.031 | 0.0048 |
| Our DFT code | r2scan+rvv10 | 500 | K2Ag1Pb3Au1O6 | 19.460 | 36 | −63006.11724 | 7.2078 8.6553 | −2.174 | 0.0035 |
| Our DFT code | r2scan+rvv10 | 500 | K2Ag1Pb3Au1O6 | 19.954 | 36 | −63005.73370 | 6.8592 8.2245 | −2.378 | 0.0055 |
| Our DFT code | r2scan+rvv10 | 500 | K2Ag1Pb3Au1O6 | 19.981 | 36 | −63005.73331 | 6.8329 8.2083 | −2.489 | 0.0068 |
| Our DFT code | r2scan+rvv10 | 500 | K2Ag1Pb3Au1O6 | 19.964 | 36 | −63005.73392 | 6.8376 8.2194 | −2.459 | 0.0066 |
| Our DFT code | r2scan+rvv10 | 500 | K2Ag1Pb3Au1O6 | 20.448 | 36 | −63005.32042 | 6.4913 7.8282 | −2.642 | 0.0061 |
| Our DFT code | r2scan+rvv10 | 500 | K2Ag1Pb3Au1O6 | 20.911 | 36 | −63004.89198 | 6.1618 7.4722 | −2.741 | 0.0069 |
| Our DFT code | r2scan+rvv10 | 500 | K2Ag1Pb3Au1O6 | 20.892 | 36 | −63004.89292 | 6.1636 7.4792 | −2.720 | 0.0046 |
| Our DFT code | r2scan+rvv10 | 500 | K2Ag1Pb3Au1O6 | 20.873 | 36 | −63004.89364 | 6.1628 7.4882 | −2.700 | 0.0046 |
| Our DFT code | r2scan+rvv10 | 500 | K2Ag1Pb3Au1O6 | 21.273 | 36 | −63004.47145 | 5.9102 7.1881 | −2.647 | 0.0138 |
| Our DFT code | r2scan+rvv10 | 500 | K2Ag1Pb3Au1O6 | 21.290 | 36 | −63004.47254 | 5.9017 7.1649 | −2.613 | 0.0057 |
| Our DFT code | r2scan+rvv10 | 500 | K2Ag1Pb3Au1O6 | 21.332 | 36 | −63004.47517 | 5.8847 7.1214 | −2.544 | 0.0095 |
| Our DFT code | r2scan+rvv10 | 500 | K2Ag1Pb3Au1O6 | 21.322 | 36 | −63004.47569 | 5.8913 7.1318 | −2.526 | 0.0030 |
| Our DFT code | r2scan+rvv10 | 500 | K2Ag1Pb3Au1O6 | 20.664 | 36 | −63005.10777 | 6.3238 7.6503 | −2.692 | 0.0100 |
| Our DFT code | r2scan+rvv10 | 500 | K2Ag1Pb3Au1O6 | 21.101 | 36 | −63004.68079 | 5.9857 7.3040 | −2.663 | 0.0091 |
